# Local structure and the atoms' vibrations: Ga2Sb5F21, polymorph S69

The nominal charges in Ga2Sb5F21 are Ga +3, Sb +3 and F -1.

Local structure and the atoms' vibrations of polymorph S69: near contacts, from the learned potential's harmonic phonons
| Pair | Contacts in the primitive cell | Mean length (Å) | Static variance (Å²) | Thermal σ² at 20 K (Å²) | At 300 K | Range of lengths (Å) | Range of σ² at 300 K |
| --- | --- | --- | --- | --- | --- | --- | --- |
| Ga–F | 24 | 1.881 | 0.0004 | 0.0025 | 0.0035 | 1.855 to 1.916 | 0.0031 to 0.0040 |
| Sb–F | 40 | 2.024 | 0.0133 | 0.0025 | 0.0042 | 1.894 to 2.190 | 0.0019 to 0.0078 |

The atoms' vibrations in S69, where β is the reduced partition function ratio for a nominal isotope one unit heavier than the element's mean mass
| Element | Kinetic energy at 300 K (meV) | Mean force constant (N/m) | 1000 ln β per mass unit at 300 K | At 600 K |
| --- | --- | --- | --- | --- |
| F | 46.98 | 135 | 15.86 | 4.23 |
| Ga | 45.24 | 381 | 3.54 | 0.93 |
| Sb | 42.19 | 359 | 1.08 | 0.29 |

Limits and warnings
The motion is harmonic, so the peaks are symmetric. These values have no error bar of their own.
For these phonons DFT's structure of S69 was relaxed afresh in the learned potential, which changed it by 2.2% in volume and up to 0.31 Å in an atom's place. The phonons are those of the result, which can differ from the search's structure too.
With the force constants interpolated between the supercell's own wave vectors, S69 has imaginary modes down to 0.65i THz, which are left out of any sum that meets them. At q = (−1/6, 0, 1/6) in the conventional cell's reciprocal axes, interpolation gives 0.65i THz, and a supercell that holds that wave vector gives 0.42 THz. So that mode is an artefact of the interpolation. False softness tends to overstate the atoms' thermal motion, and makes other values that hang on the lowest modes less sure.
In S69 52% of the rms force at 600 K isn't harmonic, so its values at that temperature and above are rough.
For Sb in S69 42% of the rms force isn't harmonic at 300 K, so that element's motion is rough from there.
No separate long-range electric term is added to the phonons, so the splitting of longitudinal from transverse optical modes is missing at Γ and rough near it.

Wall time and hardware
The phonons, the pair distributions and the neutron spectra together, in the learned potential, for S69 (56 atoms in the cell): 95 s on one H100 and 20 CPU cores, both shared with up to five other calculations.
